# A search for the voltage window for F1-1: Zn4Cu5Si2

Its self-consistent runs, the preliminary ones and those for corrections included. Energies and band edges depend on the cutoff and k-points, and different programs and functionals share no zero
| Program | Functional | Cutoff (eV) | Cell | Å³/atom | k-points | Energy (eV) | Pressure (GPa) | Largest force (eV/Å) |
| --- | --- | --- | --- | --- | --- | --- | --- | --- |
| VASP | r2scan+rvv10 (spin) | 500 | Si8Cu30 | 11.723 | 4 | −389.61395 |  | 0.0376 |
| VASP | r2scan+rvv10 | 600 | Si8Cu30 | 11.544 | 4 | −389.44534 | 0.117 | 0.0029 |
| VASP | r2scan+rvv10 (spin) | 500 | Si8Cu30 | 11.544 | 8 | −389.62526 |  | 0.0401 |
| VASP | r2scan+rvv10 | 500 | Si8Cu30 | 11.544 | 8 | −389.62529 |  | 0.0396 |
| VASP | r2scan+rvv10 | 600 | Si8Cu30 | 11.544 | 10 | −389.33447 | −0.016 | 0.0331 |
| VASP | r2scan+rvv10 (spin) | 500 | Zn16Cu10 | 12.811 | 4 | −244.82243 |  | 0.0563 |
| VASP | r2scan+rvv10 | 600 | Zn16Cu10 | 12.660 | 4 | −244.75287 | 0.064 | 0.0014 |
| VASP | r2scan+rvv10 (spin) | 500 | Zn16Cu10 | 12.660 | 10 | −244.57433 |  | 0.0302 |
| VASP | r2scan+rvv10 | 500 | Zn16Cu10 | 12.660 | 10 | −244.57431 |  | 0.0291 |
| VASP | r2scan+rvv10 | 600 | Zn16Cu10 | 12.660 | 16 | −244.63625 | −0.765 | 0.0280 |
| VASP | r2scan+rvv10 (spin) | 500 | Li6Si7Cu16 | 12.984 | 3 | −259.78204 |  | 0.1434 |
| VASP | r2scan+rvv10 | 600 | Li6Si7Cu16 | 12.862 | 4 | −260.00002 | −0.008 | 0.0245 |
| VASP | r2scan+rvv10 (spin) | 500 | Li6Si7Cu16 | 12.862 | 8 | −260.09355 |  | 0.0590 |
| VASP | r2scan+rvv10 | 500 | Li6Si7Cu16 | 12.862 | 8 | −260.09356 |  | 0.0594 |
| VASP | r2scan+rvv10 | 600 | Li6Si7Cu16 | 12.862 | 10 | −260.13416 | −0.074 | 0.0296 |
| VASP | r2scan+rvv10 (spin) | 500 | Cu16Si4 | 11.700 | 4 | −205.63781 |  | 0.0251 |
| VASP | r2scan+rvv10 | 600 | Cu16Si4 | 11.545 | 6 | −205.21807 | 0.127 | 0.0027 |
| VASP | r2scan+rvv10 (spin) | 500 | Cu16Si4 | 11.545 | 11 | −205.45633 |  | 0.2120 |
| VASP | r2scan+rvv10 | 500 | Cu16Si4 | 11.545 | 11 | −205.45634 |  | 0.2120 |
| VASP | r2scan+rvv10 | 600 | Cu16Si4 | 11.545 | 22 | −205.35484 | −0.018 | 0.1919 |
| VASP | r2scan+rvv10 (spin) | 500 | Li1Si1Cu2 | 11.619 | 10 | −34.75319 |  | 0.0000 |
| VASP | r2scan+rvv10 | 600 | Li1Si1Cu2 | 11.463 | 16 | −34.72776 | 0.119 | 0.0000 |
| VASP | r2scan+rvv10 (spin) | 500 | Li1Si1Cu2 | 11.463 | 29 | −34.71444 |  | 0.0000 |
| VASP | r2scan+rvv10 | 500 | Li1Si1Cu2 | 11.463 | 29 | −34.71444 |  | 0.0000 |
| VASP | r2scan+rvv10 | 600 | Li1Si1Cu2 | 11.463 | 84 | −34.71560 | −0.013 | 0.0000 |
